# A search for the voltage window for S514: SrCuHg3Au2I12

Its self-consistent runs, the preliminary ones and those for corrections included. Energies and band edges depend on the cutoff and k-points, and different programs and functionals share no zero
| Program | Functional | Cutoff (eV) | Cell | Å³/atom | k-points | Energy (eV) | Pressure (GPa) | Largest force (eV/Å) |
| --- | --- | --- | --- | --- | --- | --- | --- | --- |
| VASP | r2scan+rvv10 (spin) | 500 | Au8I24 | 41.579 | 4 | −980.56794 |  | 0.1310 |
| VASP | r2scan+rvv10 | 600 | Au8I24 | 37.259 | 4 | −981.29786 | 0.022 | 0.0123 |
| VASP | r2scan+rvv10 | 600 | Au8I24 | 37.324 | 5 | −981.30516 | 0.012 | 0.0045 |
| VASP | r2scan+rvv10 | 600 | Au8I24 | 37.324 | 16 | −981.28578 | −0.012 | 0.0216 |
| VASP | r2scan+rvv10 | 600 | Au8I24 | 37.324 | 11 | −981.28675 | 0.067 | 0.0208 |
| VASP | r2scan+rvv10 (spin) | 500 | Au4I4 | 33.309 | 6 | −295.33720 |  | 0.1507 |
| VASP | r2scan+rvv10 | 600 | Au4I4 | 32.507 | 6 | −295.34032 | 0.026 | 0.0066 |
| VASP | r2scan+rvv10 | 600 | Au4I4 | 32.507 | 18 | −295.38504 | −0.119 | 0.0172 |
| VASP | r2scan+rvv10 (spin) | 500 | Cu3I4 | 29.843 | 4 | −130.52429 |  | 0.0013 |
| VASP | r2scan+rvv10 | 600 | Cu3I4 | 29.058 | 8 | −130.57113 | −0.020 | 0.0065 |
| VASP | r2scan+rvv10 (spin) | 500 | Cu3I4 | 29.058 | 10 | −130.52434 |  | 0.0029 |
| VASP | r2scan+rvv10 | 500 | Cu3I4 | 29.058 | 10 | −130.52428 |  | 0.0025 |
| VASP | r2scan+rvv10 (spin) | 500 | Cu3I4 | 29.058 | 18 | −130.52384 |  | 0.0033 |
| VASP | r2scan+rvv10 (spin) | 500 | Cu6I8 | 29.058 | 13 | −261.07778 |  | 0.0092 |
| VASP | r2scan+rvv10 | 500 | Cu3I4 | 29.058 | 14 | −130.53471 |  | 0.0089 |
| VASP | r2scan+rvv10 | 600 | Cu3I4 | 29.058 | 19 | −130.52754 | 0.071 | 0.0033 |
| VASP | r2scan+rvv10 (spin) | 500 | Hg2I4 | 42.155 | 9 | −196.68224 |  | 0.0675 |
| VASP | r2scan+rvv10 | 600 | Hg2I4 | 40.215 | 7 | −196.70059 | 0.029 | 0.0089 |
| VASP | r2scan+rvv10 | 600 | Hg2I4 | 40.231 | 7 | −196.70063 | 0.001 | 0.0014 |
| VASP | r2scan+rvv10 | 600 | Hg2I4 | 40.231 | 26 | −196.73687 | −0.087 | 0.0207 |
| VASP | r2scan+rvv10 (spin) | 500 | Sr4I8 | 43.413 | 6 | −296.23889 |  | 0.0494 |
| VASP | r2scan+rvv10 | 600 | Sr4I8 | 42.576 | 5 | −296.23438 | −0.005 | 0.0043 |
| VASP | r2scan+rvv10 | 600 | Sr4I8 | 42.576 | 15 | −296.26948 | −0.051 | 0.0083 |
| VASP | r2scan+rvv10 (spin) | 500 | Li1I1 | 26.575 | 10 | −31.13830 |  | 0.0000 |
| VASP | r2scan+rvv10 | 600 | Li1I1 | 26.802 | 8 | −31.13117 | −0.007 | 0.0000 |
| VASP | r2scan+rvv10 | 600 | Li1I1 | 26.802 | 20 | −31.14551 | −0.154 | 0.0000 |
| VASP | r2scan+rvv10 (spin) | 500 | Li2Au2I8 | 35.010 | 6 | −307.71957 |  | 0.0948 |
| VASP | r2scan+rvv10 | 600 | Li2Au2I8 | 33.464 | 5 | −307.78333 | 0.012 | 0.0073 |
| VASP | r2scan+rvv10 | 600 | Li2Au2I8 | 33.464 | 21 | −307.79130 | −0.053 | 0.0211 |
| VASP | r2scan+rvv10 (spin) | 500 | Cu2I3 | 31.712 | 12 | −95.08867 |  | 0.0472 |
| VASP | r2scan+rvv10 | 600 | Cu2I3 | 29.977 | 15 | −95.14083 | −0.052 | 0.0041 |
| VASP | r2scan+rvv10 (spin) | 500 | Cu2I3 | 29.977 | 26 | −95.10604 |  | 0.0179 |
| VASP | r2scan+rvv10 | 500 | Cu2I3 | 29.977 | 26 | −95.10603 |  | 0.0178 |
| VASP | r2scan+rvv10 (spin) | 500 | Cu2I3 | 29.977 | 26 | −95.10603 |  | 0.0184 |
| VASP | r2scan+rvv10 (spin) | 500 | Cu4I6 | 29.977 | 24 | −190.24060 |  | 0.0229 |
| VASP | r2scan+rvv10 | 500 | Cu2I3 | 29.977 | 30 | −95.12099 |  | 0.0207 |
| VASP | r2scan+rvv10 | 600 | Cu2I3 | 29.977 | 65 | −95.11472 | 0.010 | 0.0190 |
| VASP | r2scan+rvv10 (spin) | 500 | Li2Hg2I6 | 36.751 | 9 | −258.88835 |  | 0.0691 |
| VASP | r2scan+rvv10 | 600 | Li2Hg2I6 | 34.934 | 6 | −258.96633 | −0.015 | 0.0160 |
| VASP | r2scan+rvv10 | 600 | Li2Hg2I6 | 34.934 | 18 | −258.97992 | −0.006 | 0.0154 |
| VASP | r2scan+rvv10 (spin) | 500 | Cu2Hg1I4 | 33.114 | 6 | −168.84846 |  | 0.0066 |
| VASP | r2scan+rvv10 | 600 | Cu2Hg1I4 | 32.148 | 6 | −168.87417 | 0.019 | 0.0017 |
| VASP | r2scan+rvv10 | 600 | Cu2Hg1I4 | 32.148 | 21 | −168.88227 | 0.003 | 0.0063 |
| VASP | r2scan+rvv10 | 600 | Cu2Hg1I4 | 32.148 | 18 | −168.88302 | 0.007 | 0.0069 |
